# Thermoelectric transport: GdTlSnS4, polymorph S16

The nominal charges in GdTlSnS4 are Gd +3, Tl +1, Sn +4 and S -2.

Conditions
Spin–orbit coupling is left out, though it's strong in the open f shell of Gd. So the moments are of spin alone, and wherever f states carry the current these values may be off by far more than their error bars.

Seebeck coefficient from the bands alone at 300 K, by net doping, for S16 with a gap of 1.18 eV, in μV/K (VASP, r²SCAN+U without spin–orbit coupling; BoltzTraP2; ± is the largest change with a tenth of the k-points left out)
| State | Carriers | 10¹⁸ per cm³ | 10¹⁹ | 10²⁰ | 10¹⁹, with the rate following the density of states |
| --- | --- | --- | --- | --- | --- |
| S16 | holes | +608 | +410 ± 1 | +215 | +372 |
| S16 | electrons | −439 | −252 ± 1 | −122 | −164 |

Spins
U − J is 4.9 eV on Gd f, as fixed by linear response in this compound. The moments were started parallel, which needn't be the lowest order, and the cell ended with 28.0 μB. That state is kept at every temperature. That parts the two spins' edges by 29 meV for holes and 39 meV for electrons. Once heat disorders the moments both spins would count alike, which can double a band's effective density of states and add up to (k/e) ln 2 to the size of its Seebeck coefficient.

No power factor or zT
Neither is given for holes and electrons, since their scattering wasn't calculated.
